# Carrier masses: Cs16ScGaFeCoH28, polymorph S47

The nominal charges in Cs16ScGaFeCoH28 are Cs +1, Sc +3, Ga +3, Fe +3, Co +3 and H -1.

Band edges (VASP, r²SCAN+U without spin–orbit coupling; interpolated by BoltzTraP2)
| State | Share that it stands for at 300 K | k-points | Valence top (eV) | Conduction bottom (eV) | Gap (eV) | Fit's miss at held-out points (meV) |
| --- | --- | --- | --- | --- | --- | --- |
| S47 | 1.00 | 68 | 2.498 | 3.773 | 1.275 | 0.5 |

Spins
U − J is 1.5 eV on Fe d, as fixed by matching HSE06's moment in this compound. The moments were started parallel, which needn't be the lowest order, and the cell ended with 1.0 μB. That state is kept at every temperature. That parts the two spins' edges by 911 meV for holes and 7 meV for electrons. Once heat disorders the moments both spins would count alike, which can double a band's effective density of states and add up to (k/e) ln 2 to the size of its Seebeck coefficient.

Effective masses at 300 K and a net doping of 10¹⁷ per cm³, in mₑ (BoltzTraP2; the conductivity mass is the harmonic mean of three perpendicular axes; k and [u v w], a lattice direction within 8°, refer to the cell that was run, which may be oblique and unlike the conventional one, and directions in round brackets are Cartesian in its frame; ± is the largest change with a tenth of the k-points left out)
| State | Carriers | Edge at k | Valleys there, with spin | Band's width (eV) | Conductivity mass | Lightest | Heaviest | Density-of-states mass |
| --- | --- | --- | --- | --- | --- | --- | --- | --- |
| S47 | holes | (0, 0, 0.5) | 1 | 0.09 | 24.5 ± 0.1 | 8.2 along [1 0 0] | over 30 along (0.00, 0.00, 1.00) | 5.8 |
| S47 | electrons | (0.5, 0, 0.5) | 2 | 0.28 | 3.70 ± 0.02 | 1.3 along [1 0 0] | over 30 along (−0.01, 0.95, −0.31) | 3.4 |

The undoped crystal, with the gap for atoms at rest as these bands have it
| State | T (K) | Gap (eV) | N_c (per cm³) | N_v (per cm³) | Carriers of each kind (per cm³) |
| --- | --- | --- | --- | --- | --- |
| S47 | 300 | 1.28 | 1.6×10²⁰ | 3.5×10²⁰ | 4.6×10⁹ |
| S47 | 600 | 1.28 | 3.2×10²⁰ | 6.2×10²⁰ | 2.0×10¹⁵ |
| S47 | 900 | 1.28 | 5.0×10²⁰ | 8.4×10²⁰ | 1.7×10¹⁷ |

No mobility from the Boltzmann equation
For holes and electrons: Moments that heat has disordered would scatter the carriers and change their bands, which this calculation leaves out.

The open shells' filling is the one in which this run settled, from one start. If another filling lies lower, the gap could differ, and the masses by far more than their error bars.

Wall time and hardware
VASP, r²SCAN+U, the density and the bands at 68 k-points, with their fit; 48 atoms; 5476 s on 60 CPUs (Intel Xeon)
BoltzTraP2, four fits of the bands with their transport sums; 48 atoms; 10 s on 4 CPUs (AMD EPYC)
BoltzTraP2, one fit with the sums for the Hall factor; 48 atoms; 7 s on 16 CPUs (Intel Xeon @ 2.80GHz)
